# Phonons of Eu2Se3O9 in DFT: SrEuCdSe3O9

Calculated with VASP (r²SCAN+rVV10) and phonopy.

## The displacements

| Run | Atom | Displacement (Å) | Energy above the undisplaced cell (meV) | Restoring force over displacement (eV/Å²) | Electronic steps |
| --- | --- | --- | --- | --- | --- |
| 1 | O 1 | −0.0089 0.0179 −0.0000 | 4.50 | 22.675 | 5 |
| 2 | O 1 | −0.0050 −0.0046 −0.0188 | 2.04 | 10.057 | 5 |
| 3 | O 1 | −0.0166 −0.0111 0.0000 | 1.81 | 9.077 | 5 |
| 4 | O 5 | −0.0089 0.0179 −0.0000 | 2.73 | 11.430 | 5 |
| 5 | O 5 | −0.0050 −0.0046 −0.0188 | 1.59 | 9.260 | 5 |
| 6 | O 5 | −0.0166 −0.0111 0.0000 | 2.32 | 12.987 | 5 |
| 7 | O 9 | −0.0089 0.0179 −0.0000 | 1.98 | 8.673 | 5 |
| 8 | O 9 | −0.0050 −0.0046 −0.0188 | 2.38 | 11.535 | 5 |
| 9 | O 9 | −0.0166 −0.0111 0.0000 | 2.99 | 15.120 | 5 |
| 10 | O 11 | −0.0089 0.0179 −0.0000 | 3.32 | 17.766 | 5 |
| 11 | O 11 | −0.0050 −0.0046 −0.0188 | 4.21 | 21.055 | 5 |
| 12 | O 11 | −0.0166 −0.0111 0.0000 | 1.24 | 6.023 | 5 |
| 13 | O 13 | −0.0089 0.0179 −0.0000 | 1.17 | 6.321 | 5 |
| 14 | O 13 | −0.0050 −0.0046 −0.0188 | 3.35 | 16.310 | 5 |
| 15 | O 13 | −0.0166 −0.0111 0.0000 | 4.36 | 22.141 | 5 |
| 16 | O 15 | −0.0089 0.0179 −0.0000 | 1.14 | 6.509 | 5 |
| 17 | O 15 | −0.0050 −0.0046 −0.0188 | 2.84 | 14.878 | 5 |
| 18 | O 15 | −0.0166 −0.0111 0.0000 | 3.23 | 14.889 | 5 |
| 19 | O 17 | −0.0089 0.0179 −0.0000 | 3.62 | 17.738 | 5 |
| 20 | O 17 | −0.0050 −0.0046 −0.0188 | 2.60 | 13.717 | 5 |
| 21 | O 17 | −0.0166 −0.0111 0.0000 | 1.43 | 7.320 | 5 |
| 22 | O 21 | −0.0089 0.0179 −0.0000 | 3.82 | 18.961 | 5 |
| 23 | O 21 | −0.0050 −0.0046 −0.0188 | 0.67 | 3.733 | 5 |
| 24 | O 21 | −0.0166 −0.0111 0.0000 | 3.95 | 18.818 | 5 |
| 25 | O 23 | −0.0089 0.0179 −0.0000 | 1.97 | 9.903 | 5 |
| 26 | O 23 | −0.0050 −0.0046 −0.0188 | 3.29 | 16.973 | 5 |
| 27 | O 23 | −0.0166 −0.0111 0.0000 | 2.20 | 10.991 | 5 |
| 28 | Se 37 | −0.0089 0.0179 −0.0000 | 7.75 | 36.966 | 5 |
| 29 | Se 37 | −0.0050 −0.0046 −0.0188 | 6.74 | 33.074 | 5 |
| 30 | Se 37 | −0.0166 −0.0111 0.0000 | 6.22 | 32.543 | 5 |
| 31 | Se 39 | −0.0089 0.0179 −0.0000 | 6.99 | 35.430 | 5 |
| 32 | Se 39 | −0.0050 −0.0046 −0.0188 | 6.60 | 32.515 | 5 |
| 33 | Se 39 | −0.0166 −0.0111 0.0000 | 5.95 | 29.876 | 5 |
| 34 | Se 41 | −0.0089 0.0179 −0.0000 | 6.72 | 34.188 | 5 |
| 35 | Se 41 | −0.0050 −0.0046 −0.0188 | 6.25 | 31.241 | 5 |
| 36 | Se 41 | −0.0166 −0.0111 0.0000 | 6.92 | 32.352 | 5 |
| 37 | Eu 49 | −0.0089 0.0179 −0.0000 | 1.79 | 8.313 | 5 |
| 38 | Eu 49 | −0.0050 −0.0046 −0.0188 | 1.86 | 10.863 | 5 |
| 39 | Eu 49 | −0.0166 −0.0111 0.0000 | 2.15 | 11.001 | 5 |
| 40 | Eu 53 | −0.0089 0.0179 −0.0000 | 2.52 | 11.818 | 5 |
| 42 | Eu 53 | −0.0166 −0.0111 0.0000 | 2.51 | 12.075 | 5 |
| 43 | O 1 | 0.0089 −0.0179 0.0000 | 4.28 | 21.247 | 5 |
| 44 | O 1 | 0.0050 0.0046 0.0188 | 1.96 | 9.909 | 5 |
| 45 | O 1 | 0.0166 0.0111 −0.0000 | 1.81 | 8.986 | 5 |
| 46 | O 5 | 0.0089 −0.0179 0.0000 | 1.90 | 11.703 | 5 |
| 47 | O 5 | 0.0050 0.0046 0.0188 | 2.15 | 9.413 | 5 |
| 48 | O 5 | 0.0166 0.0111 −0.0000 | 2.88 | 13.006 | 5 |
| 49 | O 9 | 0.0089 −0.0179 0.0000 | 1.53 | 8.857 | 5 |
| 50 | O 9 | 0.0050 0.0046 0.0188 | 2.26 | 11.680 | 5 |
| 51 | O 9 | 0.0166 0.0111 −0.0000 | 2.99 | 14.731 | 5 |
| 52 | O 11 | 0.0089 −0.0179 0.0000 | 4.06 | 19.081 | 5 |
| 53 | O 11 | 0.0050 0.0046 0.0188 | 4.09 | 20.419 | 5 |
| 54 | O 11 | 0.0166 0.0111 −0.0000 | 1.21 | 6.210 | 5 |
| 55 | O 13 | 0.0089 −0.0179 0.0000 | 1.32 | 6.111 | 5 |
| 56 | O 13 | 0.0050 0.0046 0.0188 | 3.00 | 15.447 | 5 |
| 57 | O 13 | 0.0166 0.0111 −0.0000 | 4.17 | 20.475 | 5 |
| 58 | O 15 | 0.0089 −0.0179 0.0000 | 1.41 | 6.283 | 5 |
| 59 | O 15 | 0.0050 0.0046 0.0188 | 3.08 | 14.686 | 5 |
| 60 | O 15 | 0.0166 0.0111 −0.0000 | 2.60 | 14.269 | 5 |
| 61 | O 17 | 0.0089 −0.0179 0.0000 | 3.66 | 18.709 | 5 |
| 62 | O 17 | 0.0050 0.0046 0.0188 | 2.96 | 14.062 | 5 |
| 63 | O 17 | 0.0166 0.0111 −0.0000 | 1.56 | 7.651 | 5 |
| 64 | O 21 | 0.0089 −0.0179 0.0000 | 3.62 | 18.194 | 5 |
| 65 | O 21 | 0.0050 0.0046 0.0188 | 0.84 | 3.807 | 5 |
| 66 | O 21 | 0.0166 0.0111 −0.0000 | 3.80 | 19.953 | 5 |
| 67 | O 23 | 0.0089 −0.0179 0.0000 | 1.97 | 9.718 | 5 |
| 68 | O 23 | 0.0050 0.0046 0.0188 | 3.26 | 15.834 | 5 |
| 69 | O 23 | 0.0166 0.0111 −0.0000 | 2.23 | 11.166 | 5 |
| 70 | Se 37 | 0.0089 −0.0179 0.0000 | 7.09 | 37.241 | 5 |
| 71 | Se 37 | 0.0050 0.0046 0.0188 | 6.73 | 34.199 | 5 |
| 72 | Se 37 | 0.0166 0.0111 −0.0000 | 6.96 | 33.320 | 5 |
| 73 | Se 39 | 0.0089 −0.0179 0.0000 | 7.46 | 36.837 | 5 |
| 74 | Se 39 | 0.0050 0.0046 0.0188 | 6.20 | 31.450 | 5 |
| 75 | Se 39 | 0.0166 0.0111 −0.0000 | 5.71 | 28.457 | 5 |
| 76 | Se 41 | 0.0089 −0.0179 0.0000 | 6.70 | 32.893 | 5 |
| 77 | Se 41 | 0.0050 0.0046 0.0188 | 6.58 | 32.914 | 5 |
| 78 | Se 41 | 0.0166 0.0111 −0.0000 | 6.27 | 33.545 | 5 |
| 79 | Eu 49 | 0.0089 −0.0179 0.0000 | 1.55 | 8.334 | 5 |
| 80 | Eu 49 | 0.0050 0.0046 0.0188 | 2.53 | 11.081 | 5 |
| 81 | Eu 49 | 0.0166 0.0111 −0.0000 | 2.24 | 10.963 | 5 |
| 82 | Eu 53 | 0.0089 −0.0179 0.0000 | 2.26 | 12.004 | 5 |
| 83 | Eu 53 | 0.0050 0.0046 0.0188 | 2.63 | 13.268 | 5 |
| 84 | Eu 53 | 0.0166 0.0111 −0.0000 | 2.33 | 12.049 | 5 |

## The run that the report quotes

```
       N       E                     dE             d eps       ncg     rms          rms(c)
DAV:   1    -0.791996361054E+03   -0.79200E+03   -0.21067E-05  8280   0.140E-02    0.125E-02
DAV:   2    -0.791996360692E+03    0.36155E-06   -0.33608E-06  8145   0.129E-02    0.114E-02
DAV:   3    -0.791996360442E+03    0.25044E-06   -0.15897E-06  7935   0.816E-03    0.112E-02
DAV:   4    -0.791996360293E+03    0.14905E-06   -0.95855E-07  6975   0.725E-03    0.817E-03
DAV:   5    -0.791996360189E+03    0.10366E-06   -0.77462E-07  6735   0.451E-03
   1 F= -.79199636E+03 E0= -.79199636E+03  d E =-.278706E-11  mag=    48.0000
```

```
  FREE ENERGIE OF THE ION-ELECTRON SYSTEM (eV)
  ---------------------------------------------------
  free  energy   TOTEN  =      -791.99636019 eV

  energy  without entropy=     -791.99636019  energy(sigma->0) =     -791.99636019
 POSITION                                       TOTAL-FORCE (eV/Angst)
 -----------------------------------------------------------------------------------
     -9.45170     -0.18390     -1.44481        -0.285700      0.169628     -0.142021
     -2.52330     -0.20246     -1.44824         0.001088     -0.001412      0.002601
     -6.68294     -1.86658     -7.02510        -0.000308     -0.000380     -0.001533
    -13.61134     -1.84802     -7.02166        -0.004216      0.011068     -0.003516
     -4.10761     -2.23283     -3.26187        -0.003958     -0.024151     -0.007059
    -11.03602     -2.21427     -3.25843        -0.000958     -0.031747     -0.017733
    -12.02703      0.18235     -5.20804         0.001950      0.027194      0.006430
     -5.09863      0.16379     -5.21147         0.000468      0.023970      0.008379
     -5.15684     -1.59743     -0.86839         0.005060     -0.011306      0.004254
    -12.08524     -1.57886     -0.86495        -0.006008     -0.007379      0.008660
     -7.41230     -4.95886     -1.21299        -0.035217      0.316598      0.173342
     -3.97001      2.01613     -1.21788        -0.007052      0.012099      0.000201
     -8.63630      0.42196     -8.01260        -0.001003      0.009471      0.009366
    -12.07859     -6.55303     -8.00771         0.008738     -0.000461      0.003042
     -9.89104      1.49990     -3.45992         0.029146      0.105147     -0.054639
     -2.96263      1.48134     -3.46335         0.008796      0.012442     -0.012573
     -7.97183      2.70408     -1.50144        -0.009052      0.002325     -0.010465
    -11.41412     -4.27091     -1.49655        -0.000743     -0.009719     -0.006506
     -7.49835     -2.47244     -0.45730         0.008261     -0.013077     -0.004730
     -4.05605      4.50255     -0.46220        -0.001983     -0.006114     -0.006795
     -6.81069     -0.89281     -3.48995         0.011089     -0.002245     -0.007573
    -13.73910     -0.87425     -3.48652         0.007652      0.005991     -0.008570
     -8.64155     -2.99456     -3.05287         0.013574     -0.014211     -0.001259
     -5.19926      3.98044     -3.05776        -0.001485      0.000669     -0.003492
    -10.97780     -0.45305     -7.60152        -0.010983      0.018635     -0.000811
     -4.04940     -0.47162     -7.60495        -0.003960      0.009494     -0.004694
     -8.72234      2.90838     -7.25691         0.006306     -0.012372      0.001323
    -12.16463     -4.06661     -7.25202         0.005734     -0.014445      0.010406
     -6.24360     -3.55038     -5.00999        -0.009116     -0.013217      0.013769
    -13.17201     -3.53182     -5.00655        -0.010482     -0.013849      0.012919
     -8.16281     -4.75456     -6.96846         0.001084     -0.000730      0.008704
     -4.72052      2.22043     -6.97336         0.000822     -0.001078      0.011103
     -9.32395     -1.15767     -4.97995        -0.005266     -0.001354      0.001337
     -2.39555     -1.17623     -4.98338        -0.008209     -0.000606      0.006913
     -7.49309      0.94408     -5.41704        -0.002787      0.001147      0.004841
    -10.93538     -6.03092     -5.41214         0.001521     -0.001198     -0.000362
    -10.70914      0.67943     -2.21125         0.300205     -0.695700      0.039786
     -3.77181      0.64297     -2.21468        -0.005632     -0.020882      0.010374
     -8.58266     -3.57384     -8.10912        -0.005245      0.012006      0.004268
     -5.14036      3.40116     -8.11401         0.004634      0.007294     -0.002768
     -6.31235      4.34813     -4.33623         0.017820      0.010124     -0.011981
     -9.75465     -2.62687     -4.33134         0.002642      0.024987     -0.001601
     -7.55198      1.52336     -0.36079        -0.007200     -0.033664     -0.015147
    -10.99428     -5.45164     -0.35589        -0.007163     -0.007146     -0.008780
     -5.43443     -2.71201     -6.25866         0.006086      0.023765     -0.013408
    -12.36283     -2.69345     -6.25522         0.011496      0.015413     -0.017205
     -9.82229     -6.39861     -4.13367        -0.024889     -0.017495      0.008874
     -6.37999      0.57639     -4.13856        -0.016061     -0.015117      0.012374
     -9.84236      1.01748     -5.74723         0.002096     -0.014947     -0.029492
     -2.91396      0.99892     -5.75066        -0.000829     -0.001796     -0.015525
     -6.29228     -3.06796     -2.72267         0.017395      0.057574     -0.000288
    -13.22068     -3.04940     -2.71924         0.005026      0.009085      0.016781
     -9.73534     -6.58871     -7.42310         0.011053      0.005599      0.049287
     -6.29305      0.38629     -7.42799         0.008520     -0.001484     -0.001863
     -6.39930      4.53823     -1.04680        -0.005774      0.004092      0.000680
     -9.84159     -2.43677     -1.04191        -0.016980      0.093467     -0.017622
 -----------------------------------------------------------------------------------
    total drift:                                0.000117      0.000094      0.000049
```

## Frequencies at the wave vectors that the supercell holds, in THz

(0.500, 0.500, 0.000): 1.41 1.65 1.80 2.21 2.41 2.44 2.56 2.65 2.79 2.83 2.94 3.18 3.40 3.47 3.48 3.60 3.76 3.88 3.90 4.06 4.19 4.24 4.30 4.34 4.57 4.73 4.84 5.08 5.18 5.36 5.40 5.48 5.62 5.82 5.84 6.14 6.19 6.35 6.58 6.71 7.29 7.47 7.48 7.64 7.73 8.10 8.58 8.61 9.95 10.02 10.22 10.37 11.04 11.22 11.65 11.88 12.43 12.56 12.68 12.88 13.13 13.35 13.72 13.81 14.46 14.57 19.74 19.74 20.11 20.14 21.48 22.02 22.10 22.39 22.44 22.54 23.06 23.77 24.50 24.81 25.08 25.26 25.55 25.80
